# A search under pressure: Si3SnGeO9

DFT here is VASP in r²SCAN+rVV10.

S2033 at 5 GPa, as DFT relaxed it:
C2; a 7.037, b 11.055, c 4.401, α 90.0, β 114.5, γ 90.0
Si 2a 0.500 0.004 0.000
Si 4c 0.714 0.793 0.814
Sn 2b 0.500 0.494 0.500
Ge 2b 0.500 0.190 0.500
O 4c 0.734 0.191 0.905
O 4c 0.386 0.320 0.662
O 4c 0.374 0.074 0.653
O 4c 0.686 0.922 0.976
O 2b 0.500 0.758 0.500
Si has 4 O at 1.60–1.64 Å; Sn has 6 O at 2.30–2.59 Å; Ge has 6 O at 1.84–1.92 Å.

VASP's OSZICAR for S2033 at 5 GPa, and the stress from its OUTCAR, to which the script adds a correction for the finite basis (the Pulay stress):
       N       E                     dE             d eps       ncg     rms          rms(c)
DAV:   1    -0.150721186908E+03   -0.15072E+03   -0.31682E+00  8312   0.229E+01    0.367E+00
DAV:   2    -0.150733142230E+03   -0.11955E-01   -0.20316E-01  8384   0.514E+00    0.340E+00
DAV:   3    -0.150734844938E+03   -0.17027E-02   -0.17214E-02  7680   0.105E+00    0.186E+00
DAV:   4    -0.150736811693E+03   -0.19668E-02   -0.11245E-02  7528   0.902E-01    0.125E-01
DAV:   5    -0.150736918762E+03   -0.10707E-03   -0.99831E-04  8472   0.297E-01    0.129E-01
DAV:   6    -0.150736944002E+03   -0.25240E-04   -0.14279E-04  8120   0.161E-01    0.145E-01
DAV:   7    -0.150736883512E+03    0.60490E-04   -0.18605E-04  6160   0.162E-01    0.165E-02
DAV:   8    -0.150736879339E+03    0.41736E-05   -0.21770E-05  5968   0.506E-02
   1 F= -.15073688E+03 E0= -.15073688E+03  d E =-.205967E-32
  in kB      47.37249    47.75272    47.68805     0.00000    -0.00000    -0.07922
  external pressure =       47.60 kB  Pullay stress =        0.00 kB

S2228 at 5 GPa, as DFT relaxed it:
P1; a 6.541, b 6.574, c 8.688, α 102.6, β 101.3, γ 115.3
Si 0.498 0.985 0.990
Si 0.385 0.870 0.301
Si 0.410 0.480 0.895
Si 0.995 0.484 0.490
Si 0.875 0.371 0.801
Si 0.904 0.965 0.405
Sn 0.113 0.195 0.104
Sn 0.514 0.483 0.517
Ge 0.839 0.534 0.146
Ge 0.339 0.013 0.653
O 0.516 0.447 0.066
O 0.659 0.101 0.732
O 0.874 0.569 0.946
O 0.771 0.210 0.065
O 0.425 0.347 0.720
O 0.300 0.996 0.855
O 0.402 0.972 0.148
O 0.622 0.856 0.377
O 0.529 0.758 0.915
O 0.021 0.933 0.572
O 0.163 0.596 0.227
O 0.380 0.069 0.448
O 0.266 0.699 0.566
O 0.932 0.851 0.231
O 0.798 0.481 0.345
O 0.877 0.465 0.640
O 0.122 0.361 0.874
O 0.029 0.251 0.425
Si has 4 O at 1.60–1.65 Å; Sn has 5 O at 2.22–2.65 Å; Ge has 6 O at 1.83–1.94 Å.

VASP's OSZICAR for S2228 at 5 GPa, and the stress from its OUTCAR, to which the script adds a correction for the finite basis (the Pulay stress):
       N       E                     dE             d eps       ncg     rms          rms(c)
DAV:   1    -0.301043269066E+03   -0.30104E+03   -0.53048E+00 11290   0.261E+01    0.366E+00
DAV:   2    -0.301158749286E+03   -0.11548E+00   -0.12945E+00 13104   0.808E+00    0.542E+00
DAV:   3    -0.301173634042E+03   -0.14885E-01   -0.66140E-02 12777   0.203E+00    0.695E+00
DAV:   4    -0.301161607047E+03    0.12027E-01   -0.88348E-02 12208   0.298E+00    0.251E+00
DAV:   5    -0.301162570323E+03   -0.96328E-03   -0.39334E-02 13177   0.147E+00    0.911E-01
DAV:   6    -0.301162922171E+03   -0.35185E-03   -0.25018E-03 12912   0.321E-01    0.122E+00
DAV:   7    -0.301162778645E+03    0.14353E-03   -0.10131E-03 12537   0.430E-01    0.840E-01
DAV:   8    -0.301162779377E+03   -0.73283E-06   -0.46460E-04 12856   0.148E-01    0.632E-01
DAV:   9    -0.301162699024E+03    0.80354E-04   -0.56053E-05  8177   0.950E-02    0.397E-01
DAV:  10    -0.301162701039E+03   -0.20150E-05   -0.21715E-05  6496   0.564E-02
   1 F= -.30116270E+03 E0= -.30116270E+03  d E =-.181530E-15
  in kB      46.34055    46.15073    46.11124    -0.12457     0.04707     0.09288
  external pressure =       46.20 kB  Pullay stress =        0.00 kB

P1 at 5 GPa, as DFT relaxed it:
P1; a 6.553, b 6.574, c 8.628, α 101.3, β 102.1, γ 115.8
Si 0.252 0.759 0.263
Si 0.250 0.324 0.842
Si 0.736 0.239 0.753
Si 0.771 0.851 0.345
Si 0.207 0.906 0.595
Si 0.869 0.373 0.447
Sn 0.267 0.249 0.249
Sn 0.740 0.725 0.730
Ge 0.724 0.415 0.096
Ge 0.365 0.874 0.942
O 0.659 0.100 0.018
O 0.798 0.730 0.176
O 0.382 0.302 0.018
O 0.758 0.456 0.895
O 0.664 0.369 0.299
O 0.037 0.488 0.181
O 0.962 0.193 0.814
O 0.360 0.606 0.873
O 0.265 0.889 0.119
O 0.130 0.604 0.516
O 0.288 0.208 0.677
O 0.894 0.821 0.518
O 0.251 0.951 0.409
O 0.136 0.856 0.783
O 0.503 0.976 0.686
O 0.486 0.728 0.324
O 0.882 0.134 0.378
O 0.757 0.354 0.601
Si has 4 or 6 O at 1.60–1.83 Å; Sn has 5 or 6 O at 2.25–2.70 Å; Ge has 4 or 6 O at 1.72–1.94 Å.

VASP's OSZICAR for P1 at 5 GPa, and the stress from its OUTCAR, to which the script adds a correction for the finite basis (the Pulay stress):
       N       E                     dE             d eps       ncg     rms          rms(c)
DAV:   1    -0.300829678810E+03   -0.30083E+03   -0.53318E+00 11416   0.332E+01    0.381E+00
DAV:   2    -0.300916885330E+03   -0.87207E-01   -0.13685E+00 12808   0.119E+01    0.525E+00
DAV:   3    -0.300927687742E+03   -0.10802E-01   -0.92916E-02 12848   0.177E+00    0.562E+00
DAV:   4    -0.300927536802E+03    0.15094E-03   -0.86087E-03 13176   0.112E+00    0.605E+00
DAV:   5    -0.300934717105E+03   -0.71803E-02   -0.10803E-01 11864   0.887E+00    0.147E+01
DAV:   6    -0.300952881780E+03   -0.18165E-01   -0.12979E-01 12698   0.505E+00    0.228E+01
DAV:   7    -0.300925645784E+03    0.27236E-01   -0.39332E-02 12320   0.429E+00    0.179E+01
DAV:   8    -0.300927090181E+03   -0.14444E-02   -0.12695E-02 11457   0.573E-01    0.178E+01
DAV:   9    -0.300928618406E+03   -0.15282E-02   -0.31131E-03 12760   0.920E-01    0.161E+01
DAV:  10    -0.300924575589E+03    0.40428E-02   -0.71670E-03 11872   0.224E+00    0.122E+01
DAV:  11    -0.300920724856E+03    0.38507E-02   -0.16221E-02 12664   0.192E+00    0.898E+00
DAV:  12    -0.300921398209E+03   -0.67335E-03   -0.41771E-03 10800   0.347E-01    0.875E+00
DAV:  13    -0.300921407973E+03   -0.97647E-05   -0.43530E-04 12536   0.188E-01    0.873E+00
DAV:  14    -0.300921220395E+03    0.18758E-03   -0.32065E-05  7560   0.162E-01    0.852E+00
DAV:  15    -0.300920665305E+03    0.55509E-03   -0.19018E-05  6632   0.115E-01    0.891E+00
DAV:  16    -0.300920939491E+03   -0.27419E-03   -0.10631E-02 12376   0.289E+00    0.212E+00
DAV:  17    -0.300921050775E+03   -0.11128E-03   -0.82407E-03 13208   0.991E-01    0.805E-01
DAV:  18    -0.300921202636E+03   -0.15186E-03   -0.11120E-03 12320   0.191E-01    0.805E-01
DAV:  19    -0.300921076528E+03    0.12611E-03   -0.12116E-04  9538   0.201E-01    0.736E-01
DAV:  20    -0.300921012143E+03    0.64385E-04   -0.22155E-04 12360   0.107E-01    0.340E-01
DAV:  21    -0.300921007141E+03    0.50017E-05   -0.25319E-05  6736   0.452E-02
   1 F= -.30092101E+03 E0= -.30092101E+03  d E =-.801971E-30
  in kB      47.42501    47.63354    47.40101    -0.00481     0.09239     0.01299
  external pressure =       47.49 kB  Pullay stress =        0.00 kB

Sn at 5 GPa, as DFT relaxed it:
I41/amd (origin choice 1); a 5.672, b 5.672, c 3.151, α 90.0, β 90.0, γ 90.0
Sn 4a 0.000 0.000 0.000
Sn has 6 neighbours at 2.94–3.15 Å.

VASP's OSZICAR for Sn at 5 GPa, and the stress from its OUTCAR, to which the script adds a correction for the finite basis (the Pulay stress):
       N       E                     dE             d eps       ncg     rms          rms(c)
DAV:   1    -0.484085483517E+02   -0.48409E+02   -0.85121E-01 19584   0.183E+01    0.947E-01
DAV:   2    -0.484139710896E+02   -0.54227E-02   -0.26317E-02 19968   0.483E+00    0.737E-01
DAV:   3    -0.484188875186E+02   -0.49164E-02   -0.12954E-02 17208   0.317E+00    0.139E-01
DAV:   4    -0.484189419718E+02   -0.54453E-04   -0.92844E-04 17984   0.143E+00    0.537E-02
DAV:   5    -0.484188816388E+02    0.60333E-04   -0.32277E-04 17616   0.169E-01    0.250E-02
DAV:   6    -0.484188813556E+02    0.28319E-06   -0.33991E-05 13464   0.608E-02    0.586E-03
DAV:   7    -0.484188597967E+02    0.21559E-04   -0.42186E-06 13200   0.544E-02    0.153E-03
DAV:   8    -0.484188691006E+02   -0.93040E-05   -0.42588E-07  7880   0.267E-02    0.172E-03
DAV:   9    -0.484188675452E+02    0.15554E-05   -0.20191E-07  7484   0.162E-02    0.244E-04
DAV:  10    -0.484188678031E+02   -0.25785E-06   -0.16315E-07  7396   0.160E-02
   1 F= -.48418868E+02 E0= -.48416899E+02  d E =-.393755E-02
  in kB      52.97913    52.97913    34.65673     0.00000     0.00000     0.00000
  external pressure =       46.87 kB  Pullay stress =        0.00 kB

GeO2 at 5 GPa, as DFT relaxed it:
P42/mnm; a 4.369, b 4.369, c 2.866, α 90.0, β 90.0, γ 90.0
Ge 2b 0.000 0.000 0.500
O 4f 0.305 0.695 0.500
Ge has 6 O at 1.87–1.89 Å.

VASP's OSZICAR for GeO2 at 5 GPa, and the stress from its OUTCAR, to which the script adds a correction for the finite basis (the Pulay stress):
       N       E                     dE             d eps       ncg     rms          rms(c)
DAV:   1    -0.612812754397E+02   -0.61281E+02   -0.15122E+00  4016   0.182E+01    0.974E-01
DAV:   2    -0.612834029291E+02   -0.21275E-02   -0.21836E-01  5184   0.697E+00    0.196E+00
DAV:   3    -0.612844195991E+02   -0.10167E-02   -0.36719E-03  4256   0.492E-01    0.183E+00
DAV:   4    -0.612852613917E+02   -0.84179E-03   -0.11479E-02  4288   0.203E+00    0.986E-02
DAV:   5    -0.612849866165E+02    0.27478E-03   -0.92467E-04  4192   0.727E-01    0.102E-01
DAV:   6    -0.612850064905E+02   -0.19874E-04   -0.12933E-04  4912   0.113E-01    0.228E-02
DAV:   7    -0.612850078122E+02   -0.13217E-05   -0.67691E-06  3664   0.215E-02
   1 F= -.61285008E+02 E0= -.61285008E+02  d E =-.478710E-16
  in kB      45.90760    45.90760    46.40055    -0.00000     0.00000     0.00000
  external pressure =       46.07 kB  Pullay stress =        0.00 kB

SnO2 at 5 GPa, as DFT relaxed it:
P42/mnm; a 4.704, b 4.704, c 3.187, α 90.0, β 90.0, γ 90.0
Sn 2b 0.000 0.000 0.500
O 4f 0.695 0.305 0.500
Sn has 6 O at 2.03–2.05 Å.

VASP's OSZICAR for SnO2 at 5 GPa, and the stress from its OUTCAR, to which the script adds a correction for the finite basis (the Pulay stress):
       N       E                     dE             d eps       ncg     rms          rms(c)
DAV:   1    -0.833153713570E+02   -0.83315E+02   -0.18351E+00  4016   0.265E+01    0.232E+00
DAV:   2    -0.833135292778E+02    0.18421E-02   -0.92803E-02  3680   0.954E+00    0.179E+00
DAV:   3    -0.833152569768E+02   -0.17277E-02   -0.10321E-02  3792   0.120E+00    0.626E-01
DAV:   4    -0.833155072158E+02   -0.25024E-03   -0.66638E-04  3792   0.819E-01    0.617E-02
DAV:   5    -0.833155347587E+02   -0.27543E-04   -0.11932E-04  3920   0.141E-01    0.171E-02
DAV:   6    -0.833155326333E+02    0.21254E-05   -0.38325E-06  3264   0.108E-01    0.525E-03
DAV:   7    -0.833155323070E+02    0.32633E-06   -0.66244E-07  2208   0.142E-02
   1 F= -.83315532E+02 E0= -.83315532E+02  d E =-.387050E-30
  in kB      47.40837    47.40837    47.37970     0.00000     0.00000     0.00000
  external pressure =       47.40 kB  Pullay stress =        0.00 kB

SiO2 at 5 GPa, as DFT relaxed it:
P42/mnm; a 4.151, b 4.151, c 2.661, α 90.0, β 90.0, γ 90.0
Si 2a 0.500 0.500 0.500
O 4g 0.695 0.305 0.000
Si has 6 O at 1.75–1.79 Å.

VASP's OSZICAR for SiO2 at 5 GPa, and the stress from its OUTCAR, to which the script adds a correction for the finite basis (the Pulay stress):
       N       E                     dE             d eps       ncg     rms          rms(c)
DAV:   1    -0.581601081761E+02   -0.58160E+02   -0.76513E-01  3752   0.924E+00    0.197E+00
DAV:   2    -0.581396997513E+02    0.20408E-01   -0.60612E-02  5176   0.291E+00    0.190E+00
DAV:   3    -0.581382560513E+02    0.14437E-02   -0.97951E-03  5072   0.746E-01    0.909E-01
DAV:   4    -0.581382956787E+02   -0.39627E-04   -0.90237E-04  5160   0.431E-01    0.212E-01
DAV:   5    -0.581382731167E+02    0.22562E-04   -0.21979E-04  5152   0.114E-01    0.706E-02
DAV:   6    -0.581382804376E+02   -0.73209E-05   -0.14049E-05  4200   0.286E-02    0.102E-02
DAV:   7    -0.581382795626E+02    0.87500E-06   -0.13355E-06  2696   0.205E-02
   1 F= -.58138280E+02 E0= -.58138280E+02  d E =-.121610E-21
  in kB      47.32420    47.32420    47.23144    -0.00000     0.00000     0.00000
  external pressure =       47.29 kB  Pullay stress =        0.00 kB
